# More states and competing phases in DFT: Y12ZnSn4

DFT here is VASP in r²SCAN+rVV10.

Y2Zn, as DFT relaxed it:
Pnma; a 6.830, b 4.996, c 9.002, α 90.0, β 90.0, γ 90.0
Y 4c 0.335 0.750 0.579
Y 4c 0.015 0.250 0.689
Zn 4c 0.767 0.750 0.599
Y has 11 or 12 neighbours at 2.94–3.65 Å; Zn has 7 neighbours at 2.94–3.13 Å.

The relaxation of Y2Zn on the coarser k-mesh, printed by the script:
step   energy/eV  volume/Å³  force/(eV/Å)  pressure/GPa  cycles
   1   -197.8917     310.32        0.0577        -0.519      10
   2  -197.89098    304.154        0.0593           0.6      13
   3  -197.90296    307.263         0.023         0.056      14
   4  -197.90334      307.2        0.0056         0.053      15

VASP's OSZICAR for Y2Zn, on the final 7×5×4 k-mesh:
       N       E                     dE             d eps       ncg     rms          rms(c)
DAV:   1    -0.198111280744E+03   -0.19811E+03   -0.49021E+00 10304   0.198E+01    0.363E+00
DAV:   2    -0.197929313271E+03    0.18197E+00   -0.18619E+00 10944   0.161E+01    0.377E+00
DAV:   3    -0.197915024905E+03    0.14288E-01   -0.10256E-01 10216   0.408E+00    0.295E+00
DAV:   4    -0.197915369126E+03   -0.34422E-03   -0.48603E-02  8960   0.146E+00    0.533E-01
DAV:   5    -0.197914241182E+03    0.11279E-02   -0.73157E-03 10752   0.468E-01    0.277E-01
DAV:   6    -0.197914247073E+03   -0.58912E-05   -0.42688E-04 11296   0.129E-01    0.383E-02
DAV:   7    -0.197914235142E+03    0.11932E-04   -0.52058E-05  9096   0.388E-02    0.121E-02
DAV:   8    -0.197914228305E+03    0.68362E-05   -0.31304E-06  4848   0.151E-02    0.843E-03
DAV:   9    -0.197914221936E+03    0.63694E-05   -0.24034E-06  4656   0.237E-02    0.419E-03
DAV:  10    -0.197914222106E+03   -0.16939E-06   -0.13696E-06  4584   0.166E-02
   1 F= -.19791422E+03 E0= -.19790454E+03  d E =-.193580E-01

Y3Zn2, as DFT relaxed it:
P4/mmm; a 3.523, b 3.523, c 19.903, α 90.0, β 90.0, γ 90.0
Y 2g 0.000 0.000 0.862
Y 2g 0.000 0.000 0.320
Y 1b 0.000 0.000 0.500
Y 1c 0.500 0.500 0.000
Zn 2h 0.500 0.500 0.229
Zn 2h 0.500 0.500 0.408
Y has 12 to 14 neighbours at 3.05–3.71 Å; Zn has 8 neighbours at 3.05–3.10 Å.

The relaxation of Y3Zn2 on the coarser k-mesh, printed by the script:
step   energy/eV  volume/Å³  force/(eV/Å)  pressure/GPa  cycles
   1  -157.34096    249.248        0.1326         -0.68      31
   2   -157.3389    244.296        0.1233          0.41      15
   3  -157.40552    247.693        0.0489        -0.097      17
   4   -157.4063    247.087        0.0218         0.229      19
   5  -157.40655    247.655        0.0087         -0.06      21
   6  -157.40669    247.426        0.0078        -0.017      21
   7  -157.38058    247.426        0.0439        -0.121      41
   8  -157.36945     242.51        0.0481         1.039      16
   9  -157.39832    246.639        0.0434        -0.011      14
  10  -157.39987    246.475        0.0037         0.403      19
  11  -157.39789    247.619        0.0506        -0.134      19
  12  -157.39958    247.141        0.0066        -0.091      20
  13  -157.39969    246.971         0.001        -0.094      21
  14  -157.39892    245.651        0.0197         0.156      17
  15  -157.39977    246.376        0.0039        -0.131      28
  16  -157.38676    242.435        0.0275         1.022      17
  17  -157.39944    245.827        0.0038          0.14      16
  18  -157.39963    246.048        0.0027         0.186      22
  19  -157.38916    246.475        0.0625         0.207      25
  20   -157.3765    251.437        0.0681        -0.988      17
  21  -157.40482    247.146        0.0461         0.048      31
  22  -157.40644    247.054        0.0114         0.064      18

VASP's OSZICAR for Y3Zn2, on the final 9×9×2 k-mesh:
       N       E                     dE             d eps       ncg     rms          rms(c)
DAV:   1    -0.176291482555E+03   -0.17629E+03   -0.98093E+01  7710   0.831E+01    0.484E+01
DAV:   2    -0.337510226337E+03   -0.16122E+03   -0.20521E+03  7665   0.115E+02    0.708E+01
DAV:   3    -0.175929612611E+03    0.16158E+03   -0.16202E+02  7440   0.119E+02    0.452E+01
DAV:   4    -0.160580866245E+03    0.15349E+02   -0.45609E+01  7665   0.264E+01    0.290E+01
DAV:   5    -0.159449393777E+03    0.11315E+01   -0.13481E+01  7590   0.875E+00    0.197E+01
DAV:   6    -0.158294055243E+03    0.11553E+01   -0.25125E+00  7440   0.392E+00    0.144E+01
DAV:   7    -0.158160635173E+03    0.13342E+00   -0.26100E-01  8055   0.189E+00    0.131E+01
DAV:   8    -0.158445323706E+03   -0.28469E+00   -0.98201E-02  7785   0.120E+00    0.145E+01
DAV:   9    -0.157815537288E+03    0.62979E+00   -0.53191E-01  7110   0.207E+00    0.103E+01
DAV:  10    -0.157430991337E+03    0.38455E+00   -0.10372E+00  6600   0.376E+00    0.461E+00
DAV:  11    -0.157425227750E+03    0.57636E-02   -0.74189E-01  8310   0.194E+00    0.374E+00
DAV:  12    -0.157428041719E+03   -0.28140E-02   -0.36274E-02  6495   0.661E-01    0.385E+00
DAV:  13    -0.157428554694E+03   -0.51297E-03   -0.30183E-03  8295   0.307E-01    0.394E+00
DAV:  14    -0.157428369624E+03    0.18507E-03   -0.48937E-04  7170   0.263E-01    0.393E+00
DAV:  15    -0.157410112442E+03    0.18257E-01   -0.73102E-02  6045   0.139E+00    0.318E+00
DAV:  16    -0.157424519994E+03   -0.14408E-01   -0.22412E-01  7395   0.237E+00    0.288E+00
DAV:  17    -0.157415664383E+03    0.88556E-02   -0.11056E-02  6360   0.436E-01    0.256E+00
DAV:  18    -0.157410576721E+03    0.50877E-02   -0.44885E-03  7695   0.822E-01    0.212E+00
DAV:  19    -0.157423350159E+03   -0.12773E-01   -0.12855E-02  6930   0.425E-01    0.206E+00
DAV:  20    -0.157414082834E+03    0.92673E-02   -0.11406E-02  6885   0.415E-01    0.167E+00
DAV:  21    -0.157415175445E+03   -0.10926E-02   -0.14551E-03  7260   0.597E-01    0.172E+00
DAV:  22    -0.157411401823E+03    0.37736E-02   -0.26640E-03  7140   0.174E-01    0.151E+00
DAV:  23    -0.157409870257E+03    0.15316E-02   -0.12784E-03  6525   0.957E-02    0.131E+00
DAV:  24    -0.157408220248E+03    0.16500E-02   -0.22975E-03  6675   0.115E-01    0.108E+00
DAV:  25    -0.157408011293E+03    0.20895E-03   -0.69887E-04  7125   0.808E-02    0.949E-01
DAV:  26    -0.157408261362E+03   -0.25007E-03   -0.50188E-04  6615   0.214E-01    0.735E-01
DAV:  27    -0.157407944132E+03    0.31723E-03   -0.33235E-04  7680   0.890E-02    0.593E-01
DAV:  28    -0.157407917658E+03    0.26474E-04   -0.34558E-05  7095   0.245E-02    0.564E-01
DAV:  29    -0.157407670818E+03    0.24684E-03   -0.15442E-04  6675   0.620E-02    0.445E-01
DAV:  30    -0.157407240086E+03    0.43073E-03   -0.70397E-04  7170   0.762E-02    0.281E-01
DAV:  31    -0.157407184573E+03    0.55513E-04   -0.16582E-04  7245   0.646E-02    0.217E-01
DAV:  32    -0.157407095710E+03    0.88863E-04   -0.18412E-04  6615   0.325E-02    0.136E-01
DAV:  33    -0.157407086612E+03    0.90976E-05   -0.38688E-05  6405   0.252E-02    0.832E-02
DAV:  34    -0.157407065880E+03    0.20732E-04   -0.52089E-05  6270   0.155E-02    0.490E-02
DAV:  35    -0.157407068175E+03   -0.22943E-05   -0.19678E-06  3795   0.110E-02
   1 F= -.15740707E+03 E0= -.15738176E+03  d E =-.506259E-01

Y5Zn2Sn, as DFT relaxed it:
I4/mcm; a 8.040, b 8.040, c 12.958, α 90.0, β 90.0, γ 90.0
Y 16l 0.658 0.158 0.355
Y 4c 0.500 0.500 0.500
Zn 8h 0.132 0.632 0.500
Sn 4a 0.500 0.500 0.250
Y has 12 or 14 neighbours at 3.00–3.75 Å; Zn has 8 neighbours at 3.00–3.14 Å; Sn has 10 neighbours at 3.24–3.32 Å.

The relaxation of Y5Zn2Sn on the coarser k-mesh, printed by the script:
step   energy/eV  volume/Å³  force/(eV/Å)  pressure/GPa  cycles
   1  -291.33003    419.852        0.1162        -0.091      11
   2  -291.30617    411.511        0.1184         1.174      13
   3  -291.33666     418.99         0.025         0.016      14
   4  -291.33946    418.859        0.0056         0.017      14

VASP's OSZICAR for Y5Zn2Sn, on the final 5×5×5 k-mesh:
       N       E                     dE             d eps       ncg     rms          rms(c)
DAV:   1    -0.291412734297E+03   -0.29141E+03   -0.54515E+00  7248   0.194E+01    0.369E+00
DAV:   2    -0.291325004663E+03    0.87730E-01   -0.10580E+00  7520   0.148E+01    0.367E+00
DAV:   3    -0.291336005773E+03   -0.11001E-01   -0.24255E-01  8336   0.371E+00    0.307E+00
DAV:   4    -0.291342294325E+03   -0.62886E-02   -0.60417E-02  8184   0.161E+00    0.503E-01
DAV:   5    -0.291341606318E+03    0.68801E-03   -0.11561E-02  8288   0.965E-01    0.275E-01
DAV:   6    -0.291341775228E+03   -0.16891E-03   -0.17945E-03  8272   0.314E-01    0.997E-02
DAV:   7    -0.291341814381E+03   -0.39153E-04   -0.33401E-04  6272   0.135E-01    0.426E-02
DAV:   8    -0.291341823961E+03   -0.95795E-05   -0.10090E-04  5768   0.680E-02    0.780E-03
DAV:   9    -0.291341818692E+03    0.52691E-05   -0.30009E-05  4708   0.587E-02    0.708E-03
DAV:  10    -0.291341818985E+03   -0.29300E-06   -0.71848E-06  3624   0.308E-02
   1 F= -.29134182E+03 E0= -.29131943E+03  d E =-.447800E-01

Y5Zn3, as DFT relaxed it:
P4/mmm; a 3.545, b 3.545, c 16.094, α 90.0, β 90.0, γ 90.0
Y 2g 0.000 0.000 0.221
Y 2h 0.500 0.500 0.607
Y 1a 0.000 0.000 0.000
Zn 2h 0.500 0.500 0.110
Zn 1b 0.000 0.000 0.500
Y has 13 or 14 neighbours at 3.04–3.73 Å; Zn has 8 neighbours at 3.04–3.08 Å.

The relaxation of Y5Zn3 on the coarser k-mesh, printed by the script:
step   energy/eV  volume/Å³  force/(eV/Å)  pressure/GPa  cycles
   1  -128.01712    204.255        0.3499         -0.83      18
   2  -128.01451    200.196        0.3655          0.28      15
   3  -128.06014     201.63        0.1638          0.38      13
   4  -128.07021    202.302        0.0141        -0.023      15

VASP's OSZICAR for Y5Zn3, on the final 9×9×2 k-mesh:
       N       E                     dE             d eps       ncg     rms          rms(c)
DAV:   1    -0.135035174325E+03   -0.13504E+03   -0.40016E+01  6032   0.318E+01    0.273E+01
DAV:   2    -0.167528532877E+03   -0.32493E+02   -0.24042E+02  5544   0.469E+01    0.554E+01
DAV:   3    -0.126811625438E+03    0.40717E+02   -0.92358E+01  6208   0.327E+01    0.891E+00
DAV:   4    -0.128411212961E+03   -0.15996E+01   -0.77584E+00  6136   0.104E+01    0.850E+00
DAV:   5    -0.128340521746E+03    0.70691E-01   -0.66171E-01  6608   0.339E+00    0.653E+00
DAV:   6    -0.128240697950E+03    0.99824E-01   -0.11545E-01  6056   0.120E+00    0.506E+00
DAV:   7    -0.128070172597E+03    0.17053E+00   -0.70177E-01  5552   0.282E+00    0.140E+00
DAV:   8    -0.128087126743E+03   -0.16954E-01   -0.65872E-02  6328   0.119E+00    0.155E+00
DAV:   9    -0.128086617467E+03    0.50928E-03   -0.24496E-03  6584   0.277E-01    0.156E+00
DAV:  10    -0.128077668869E+03    0.89486E-02   -0.38789E-02  5672   0.822E-01    0.968E-01
DAV:  11    -0.128077767200E+03   -0.98331E-04   -0.11494E-02  5664   0.681E-01    0.695E-01
DAV:  12    -0.128077378318E+03    0.38888E-03   -0.14449E-03  5888   0.212E-01    0.611E-01
DAV:  13    -0.128077325632E+03    0.52686E-04   -0.25897E-04  6240   0.145E-01    0.534E-01
DAV:  14    -0.128077188781E+03    0.13685E-03   -0.19256E-03  5784   0.198E-01    0.312E-01
DAV:  15    -0.128077228618E+03   -0.39837E-04   -0.48352E-04  6184   0.123E-01    0.199E-01
DAV:  16    -0.128077237100E+03   -0.84819E-05   -0.64857E-05  5264   0.426E-02    0.211E-01
DAV:  17    -0.128077235586E+03    0.15142E-05   -0.12248E-05  4224   0.205E-02
   1 F= -.12807724E+03 E0= -.12805765E+03  d E =-.391745E-01

Y4Zn, as DFT relaxed it:
C2/m; a 12.471, b 3.636, c 12.724, α 90.0, β 93.8, γ 90.0
Y 4i 0.647 0.500 0.075
Y 4i 0.582 0.000 0.838
Y 4i 0.917 0.000 0.663
Y 4i 0.853 0.500 0.425
Zn 4i 0.750 0.000 0.250
Y has 12 or 13 neighbours at 3.04–4.02 Å; Zn has 8 neighbours at 3.04–3.09 Å.

The relaxation of Y4Zn on the coarser k-mesh, printed by the script:
step   energy/eV  volume/Å³  force/(eV/Å)  pressure/GPa  cycles
   1  -178.80194    292.599        0.0597        -0.726      15
   2  -178.80905    286.782        0.0584         0.131      13
   3  -178.82382    288.363        0.0324        -0.001      12
   4  -178.82544    288.604        0.0175        -0.092      12
   5  -178.82591    287.803        0.0038         0.042      14

VASP's OSZICAR for Y4Zn, on the final 10×6×3 k-mesh:
       N       E                     dE             d eps       ncg     rms          rms(c)
DAV:   1    -0.181703592877E+03   -0.18170E+03   -0.87373E+00 19400   0.157E+01    0.254E+01
DAV:   2    -0.188400546497E+03   -0.66970E+01   -0.44667E+01 18760   0.168E+01    0.489E+01
DAV:   3    -0.178139285937E+03    0.10261E+02   -0.15137E+01 19656   0.118E+01    0.718E+00
DAV:   4    -0.178929254293E+03   -0.78997E+00   -0.25167E+00 19144   0.520E+00    0.769E+00
DAV:   5    -0.178873089756E+03    0.56165E-01   -0.21635E-01 21616   0.203E+00    0.412E+00
DAV:   6    -0.178860220152E+03    0.12870E-01   -0.93194E-02 18488   0.150E+00    0.103E+00
DAV:   7    -0.178863884558E+03   -0.36644E-02   -0.19144E-02 18984   0.751E-01    0.643E-01
DAV:   8    -0.178862600727E+03    0.12838E-02   -0.50293E-03 19704   0.314E-01    0.309E-01
DAV:   9    -0.178862727855E+03   -0.12713E-03   -0.78396E-04 20616   0.144E-01    0.906E-02
DAV:  10    -0.178862761430E+03   -0.33575E-04   -0.22249E-04 19160   0.726E-02    0.116E-01
DAV:  11    -0.178862748175E+03    0.13255E-04   -0.57535E-05 17832   0.326E-02    0.580E-02
DAV:  12    -0.178862751197E+03   -0.30218E-05   -0.10617E-05 12224   0.274E-02    0.302E-02
DAV:  13    -0.178862752720E+03   -0.15230E-05   -0.79745E-06 10216   0.294E-02
   1 F= -.17886275E+03 E0= -.17883046E+03  d E =-.645808E-01

Y3Zn, as DFT relaxed it:
P4/mmm; a 3.558, b 3.558, c 8.824, α 90.0, β 90.0, γ 90.0
Y 1b 0.000 0.000 0.500
Y 2h 0.500 0.500 0.199
Zn 1a 0.000 0.000 0.000
Y has 12 or 13 neighbours at 3.07–3.66 Å; Zn has 8 neighbours at 3.07 Å.

The relaxation of Y3Zn on the coarser k-mesh, printed by the script:
step  energy/eV  volume/Å³  force/(eV/Å)  pressure/GPa  cycles
   1   -69.3282    112.391        0.0904        -0.409       9
   2  -69.32623    110.158        0.0899         0.513      13
   3  -69.33355    111.681        0.0075         0.056      11
   4  -69.33423      111.7        0.0022         0.025      12

VASP's OSZICAR for Y3Zn, on the final 9×9×4 k-mesh:
       N       E                     dE             d eps       ncg     rms          rms(c)
DAV:   1    -0.697311695665E+02   -0.69731E+02   -0.25371E+00  5124   0.112E+01    0.766E+00
DAV:   2    -0.695430229796E+02    0.18815E+00   -0.47435E+00  4484   0.100E+01    0.592E+00
DAV:   3    -0.693467914332E+02    0.19623E+00   -0.66242E-01  4800   0.535E+00    0.204E+00
DAV:   4    -0.693533292538E+02   -0.65378E-02   -0.53609E-02  3960   0.120E+00    0.452E-01
DAV:   5    -0.693534974607E+02   -0.16821E-03   -0.46060E-03  5332   0.616E-01    0.250E-01
DAV:   6    -0.693530846724E+02    0.41279E-03   -0.12797E-03  4296   0.369E-01    0.966E-02
DAV:   7    -0.693530545100E+02    0.30162E-04   -0.26317E-04  5360   0.215E-01    0.300E-02
DAV:   8    -0.693530525085E+02    0.20014E-05   -0.18815E-05  4936   0.558E-02    0.176E-02
DAV:   9    -0.693530507525E+02    0.17560E-05   -0.30014E-06  3092   0.174E-02    0.324E-03
DAV:  10    -0.693530505740E+02    0.17852E-06   -0.37301E-07  2240   0.764E-03
   1 F= -.69353051E+02 E0= -.69341355E+02  d E =-.233917E-01
